# Phonons of NpF4 in DFT: Np5Ge4F28

Calculated with VASP (r²SCAN+rVV10) and phonopy.

## The displacements

| Run | Atom | Displacement (Å) | Energy above the undisplaced cell (meV) | Restoring force over displacement (eV/Å²) | Electronic steps |
| --- | --- | --- | --- | --- | --- |
| 1 | F 1 | −0.0119 0.0000 0.0161 | 2.67 | 4.932 | 57 |
| 2 | F 1 | 0.0152 −0.0130 −0.0002 | 2.92 | 6.307 | 45 |
| 3 | F 1 | 0.0152 0.0130 −0.0002 | 2.59 | 4.717 | 45 |
| 4 | F 2 | −0.0119 0.0000 0.0161 | 2.26 | 3.261 | 44 |
| 5 | F 2 | 0.0152 −0.0130 −0.0002 | 3.06 | 6.906 | 41 |
| 6 | F 2 | 0.0152 0.0130 −0.0002 | 2.24 | 3.280 | 46 |
| 7 | F 3 | −0.0119 0.0000 0.0161 | 3.28 | 6.535 | 44 |
| 8 | F 3 | 0.0152 −0.0130 −0.0002 | 2.27 | 3.178 | 46 |
| 9 | F 3 | 0.0152 0.0130 −0.0002 | 2.31 | 4.070 | 44 |
| 10 | F 4 | −0.0119 0.0000 0.0161 | 4.00 | 11.586 | 48 |
| 11 | F 4 | 0.0152 −0.0130 −0.0002 | 2.46 | 3.978 | 45 |
| 12 | F 4 | 0.0152 0.0130 −0.0002 | 2.97 | 6.384 | 53 |
| 13 | F 5 | −0.0119 0.0000 0.0161 | 2.97 | 6.333 | 46 |
| 14 | F 5 | 0.0152 −0.0130 −0.0002 | 2.50 | 4.651 | 45 |
| 15 | F 5 | 0.0152 0.0130 −0.0002 | 3.92 | 11.037 | 42 |
| 16 | F 6 | −0.0119 0.0000 0.0161 | 2.43 | 4.062 | 48 |
| 17 | F 6 | 0.0152 −0.0130 −0.0002 | 2.20 | 3.176 | 45 |
| 18 | F 6 | 0.0152 0.0130 −0.0002 | 4.33 | 12.118 | 47 |
| 19 | F 7 | 0.0152 −0.0130 −0.0002 | 2.92 | 6.285 | 57 |
| 20 | F 7 | −0.0119 0.0000 0.0161 | 2.36 | 3.444 | 45 |
| 21 | Np 25 | −0.0119 0.0000 0.0161 | 6.12 | 22.451 | 59 |
| 22 | Np 25 | 0.0152 −0.0130 −0.0002 | 6.03 | 22.162 | 59 |
| 23 | Np 25 | 0.0152 0.0130 −0.0002 | 5.74 | 20.188 | 56 |
| 24 | Np 26 | 0.0152 −0.0130 −0.0002 | 6.03 | 22.302 | 48 |
| 25 | Np 26 | −0.0119 0.0000 0.0161 | 5.11 | 17.230 | 49 |
| 26 | F 2 | 0.0119 0.0000 −0.0161 | 2.32 | 3.246 | 44 |
| 27 | F 2 | −0.0152 0.0130 0.0002 | 3.03 | 6.917 | 45 |
| 28 | F 2 | −0.0152 −0.0130 0.0002 | 2.34 | 3.106 | 44 |
| 29 | F 3 | 0.0119 0.0000 −0.0161 | 2.70 | 6.711 | 43 |
| 30 | F 3 | −0.0152 0.0130 0.0002 | 2.33 | 3.124 | 43 |
| 31 | F 3 | −0.0152 −0.0130 0.0002 | 2.62 | 3.960 | 41 |
| 32 | F 4 | 0.0119 0.0000 −0.0161 | 3.95 | 11.458 | 44 |
| 33 | F 4 | −0.0152 0.0130 0.0002 | 2.47 | 3.935 | 45 |
| 34 | F 4 | −0.0152 −0.0130 0.0002 | 2.97 | 6.631 | 48 |
| 35 | F 5 | 0.0119 0.0000 −0.0161 | 2.85 | 6.123 | 46 |
| 36 | F 5 | −0.0152 0.0130 0.0002 | 2.75 | 4.757 | 42 |
| 37 | F 5 | −0.0152 −0.0130 0.0002 | 3.79 | 10.836 | 44 |
| 38 | F 6 | 0.0119 0.0000 −0.0161 | 2.54 | 4.036 | 47 |
| 39 | F 6 | −0.0152 0.0130 0.0002 | 2.42 | 3.119 | 41 |
| 40 | F 6 | −0.0152 −0.0130 0.0002 | 3.81 | 11.827 | 43 |
| 41 | F 7 | −0.0152 0.0130 0.0002 | 2.94 | 6.406 | 45 |
| 42 | Np 25 | 0.0119 0.0000 −0.0161 | 6.13 | 22.113 | 63 |
| 43 | Np 25 | −0.0152 0.0130 0.0002 | 6.19 | 22.209 | 53 |
| 44 | Np 25 | −0.0152 −0.0130 0.0002 | 5.77 | 20.587 | 48 |
| 45 | Np 26 | −0.0152 0.0130 0.0002 | 6.20 | 22.161 | 50 |
| 46 | F 1 | 0.0119 0.0000 −0.0161 | 2.67 | 4.932 | 56 |
| 47 | F 1 | −0.0152 0.0130 0.0002 | 2.93 | 6.303 | 43 |
| 48 | F 1 | −0.0152 −0.0130 0.0002 | 2.58 | 4.724 | 48 |
| 49 | F 7 | 0.0119 0.0000 −0.0161 | 2.36 | 3.451 | 41 |
| 50 | Np 26 | 0.0119 0.0000 −0.0161 | 5.11 | 17.232 | 51 |

Beyond their steps' own cost, the displaced supercells lie about 1.7 meV above the undisplaced one, or 0.056 meV/atom. The energies that are counted from it include that offset.

## The run that the report quotes

```
DAV:  53    -0.685182895464E+03   -0.17752E-05   -0.25199E-06  8456   0.905E-03    0.316E-03
DAV:  54    -0.685182897903E+03   -0.24392E-05   -0.37578E-06  8176   0.115E-02    0.279E-03
DAV:  55    -0.685182900216E+03   -0.23129E-05   -0.53506E-06 10488   0.124E-02    0.206E-03
DAV:  56    -0.685182901602E+03   -0.13869E-05   -0.35204E-06  8784   0.106E-02    0.196E-03
DAV:  57    -0.685182902626E+03   -0.10236E-05   -0.18091E-06  7560   0.780E-03    0.159E-03
DAV:  58    -0.685182903779E+03   -0.11528E-05   -0.31117E-06  7984   0.101E-02    0.144E-03
DAV:  59    -0.685182904018E+03   -0.23898E-06   -0.15885E-06  7600   0.651E-03
   1 F= -.68518290E+03 E0= -.68518290E+03  d E =-.102369E-10  mag=    18.0000
```

```
  FREE ENERGIE OF THE ION-ELECTRON SYSTEM (eV)
  ---------------------------------------------------
  free  energy   TOTEN  =      -685.18290402 eV

  energy  without entropy=     -685.18290402  energy(sigma->0) =     -685.18290402
 POSITION                                       TOTAL-FORCE (eV/Angst)
 -----------------------------------------------------------------------------------
      0.69909     -2.69780      3.31223        -0.011271      0.033629      0.026450
      8.45194     -0.58145      3.54662         0.010000     -0.003087      0.005404
      4.84305     -2.23175      3.75811         0.009854     -0.000971     -0.018279
      5.99818      0.34565      3.96929        -0.000150     -0.002637     -0.001265
      4.66984      3.76578      4.25882        -0.025062     -0.014397     -0.002832
      1.27951      1.32901      4.67731        -0.008707     -0.005704      0.015319
      2.62913     -1.08133      4.95237        -0.015078      0.010216      0.012872
      3.97876      1.32901      5.22742         0.007813      0.001368     -0.000895
      0.58842      3.76578      5.64592         0.002827     -0.008199     -0.000060
     -0.73991      0.34565      5.93545        -0.036880      0.053728      0.057158
      0.41521     -2.23175      6.14663        -0.012047     -0.024105      0.047778
     -3.19368     -0.58145      6.35812         0.007988      0.002224     -0.013610
      3.16100      2.69780     -0.03196         0.003892     -0.011433     -0.000610
     10.91385      0.58145      0.20243         0.006954      0.006953      0.000271
      7.30496      2.23175      0.41392         0.007917     -0.004307     -0.023040
      8.46009     -0.34565      0.62510         0.000059      0.001260      0.001400
      7.13176     -3.76578      0.91463        -0.001025      0.014553     -0.009635
      3.74142     -1.32901      1.33313         0.009007      0.009193     -0.017415
      5.09105      1.08133      1.60818        -0.003297     -0.005841     -0.010329
      6.44067     -1.32901      1.88324         0.000593      0.009415     -0.008134
      3.05033     -3.76578      2.30173         0.006206      0.007241     -0.003514
      1.72200     -0.34565      2.59126        -0.010107      0.024439      0.028762
      2.87713      2.23175      2.80244         0.000456      0.004757      0.014756
     -0.73176      0.58145      3.01393        -0.001893     -0.006568      0.015198
      0.41205     -0.77983      4.44702         0.275250     -0.035464     -0.352890
      2.62913      3.07615      4.95237        -0.067273     -0.053216      0.010646
      4.83436     -0.77983      5.47382        -0.041343     -0.006760     -0.019409
      2.88582      0.77983      1.08673        -0.111352     -0.012420      0.152659
      5.09105     -3.07615      1.60818        -0.004260     -0.037642      0.071903
      7.29627      0.77983      2.12964         0.000929      0.053775      0.021340
 -----------------------------------------------------------------------------------
    total drift:                                0.000055     -0.000133      0.000205
```

## Frequencies at the wave vectors that the supercell holds, in THz
